# Searches of neighbouring compositions: YScAl16Hg2O28

DFT here is VASP in r²SCAN+rVV10. “The potential” is a learned interatomic potential.

YScAl8Hg2O16, as DFT relaxed it:
P1; a 3.068, b 9.932, c 10.143, α 85.2, β 89.8, γ 89.4
Y 0.819 0.155 0.423
Sc 0.805 0.355 0.884
Al 0.313 0.856 0.283
Al 0.325 0.094 0.738
Al 0.320 0.375 0.209
Al 0.336 0.652 0.022
Al 0.312 0.141 0.090
Al 0.812 0.574 0.329
Al 0.827 0.936 0.980
Al 0.311 0.424 0.579
Hg 0.650 0.672 0.737
Hg 0.032 0.840 0.575
O 0.814 0.120 0.008
O 0.315 0.942 0.123
O 0.834 0.747 0.002
O 0.376 0.540 0.895
O 0.810 0.450 0.664
O 0.323 0.570 0.184
O 0.814 0.762 0.304
O 0.326 0.186 0.254
O 0.312 0.554 0.439
O 0.298 0.330 0.043
O 0.827 0.066 0.655
O 0.316 0.255 0.801
O 0.327 0.959 0.871
O 0.314 0.267 0.517
O 0.819 0.393 0.295
O 0.301 0.967 0.412
Y has 7 O at 2.16–2.48 Å; Sc has 6 O at 2.03–2.34 Å; Al has 4 to 6 O at 1.73–2.15 Å; Hg has 2 O at 2.16–2.52 Å.

The relaxation of YScAl8Hg2O16 on the coarser k-mesh, printed by the script:
step   energy/eV  volume/Å³  force/(eV/Å)  pressure/GPa  cycles
   1  -362.62519    306.426         0.237         1.212      10
   2  -362.65317    308.138        0.1334         0.044      14
   3  -362.65782    308.611        0.0692        -0.118      13
   4  -362.65881    308.372        0.0071        -0.011      12
   5  -362.75814    308.372        0.1169        -0.103      10
   6  -362.76608    307.966        0.0319        -0.001      12

VASP's OSZICAR for YScAl8Hg2O16, on the final 8×3×3 k-mesh:
       N       E                     dE             d eps       ncg     rms          rms(c)
DAV:   1    -0.362865534938E+03   -0.36287E+03   -0.60306E+00 13424   0.160E+01    0.457E+00
DAV:   2    -0.362772108477E+03    0.93426E-01   -0.44482E-01 16784   0.521E+00    0.381E+00
DAV:   3    -0.362766762341E+03    0.53461E-02   -0.68737E-02 16736   0.167E+00    0.223E+00
DAV:   4    -0.362767176399E+03   -0.41406E-03   -0.15571E-02 16544   0.978E-01    0.475E-01
DAV:   5    -0.362766073248E+03    0.11032E-02   -0.43471E-03 17288   0.458E-01    0.176E-01
DAV:   6    -0.362766131634E+03   -0.58386E-04   -0.50603E-04 15784   0.139E-01    0.121E-01
DAV:   7    -0.362766076230E+03    0.55404E-04   -0.64415E-05 13488   0.817E-02    0.345E-02
DAV:   8    -0.362766084866E+03   -0.86361E-05   -0.10004E-05  8120   0.325E-02    0.117E-02
DAV:   9    -0.362766081009E+03    0.38572E-05   -0.47481E-06  6624   0.238E-02
   1 F= -.36276608E+03 E0= -.36276608E+03  d E =-.362578E-26

HgO, as DFT relaxed it:
Pnma; a 6.643, b 5.510, c 3.526, α 90.0, β 90.0, γ 90.0
Hg 4c 0.615 0.750 0.749
O 4c 0.864 0.750 0.085
Hg has 2 O at 2.03–2.04 Å.

The relaxation of HgO on the coarser k-mesh, printed by the script:
step   energy/eV  volume/Å³  force/(eV/Å)  pressure/GPa  cycles
   1  -221.35669    133.957        0.0763        -1.792       9
   2  -221.37649    131.292        0.0732        -1.032      11
   3  -221.39059    128.233        0.0065         0.202      13
   4  -221.39096    128.588        0.0019         0.152      13
   5  -221.39083    129.062        0.0023        -0.042      12

VASP's OSZICAR for HgO, on the final 7×4×4 k-mesh:
       N       E                     dE             d eps       ncg     rms          rms(c)
DAV:   1    -0.221415066699E+03   -0.22142E+03   -0.15884E+00  6824   0.135E+01    0.219E+00
DAV:   2    -0.221392512929E+03    0.22554E-01   -0.14449E-01  8128   0.366E+00    0.125E+00
DAV:   3    -0.221391704598E+03    0.80833E-03   -0.10939E-02  7768   0.140E+00    0.513E-01
DAV:   4    -0.221391571846E+03    0.13275E-03   -0.11739E-03  7304   0.272E-01    0.102E-01
DAV:   5    -0.221391577751E+03   -0.59047E-05   -0.22545E-04  7704   0.161E-01    0.442E-02
DAV:   6    -0.221391578755E+03   -0.10036E-05   -0.20376E-05  5808   0.563E-02
   1 F= -.22139158E+03 E0= -.22139158E+03  d E =-.292883-116

The lowest states of the two searches for YScAl9HgO17, in the potential:
group  atoms  Å³/atom  meV/atom
P1        58    11.44       0.0
P1        58    11.63       0.4
P1        58    11.58       1.4
P1        58    11.77       4.5
P1        58    11.61       9.2
P1        58    11.53       9.6
P1        58    12.88      34.5
P1        58    11.25      36.5
P1        58    12.20      37.4
P1        58    12.82      38.2
P1        58    12.96      39.3
P1        58    12.86      40.0

The lowest of them:
P1; a 5.248, b 5.286, c 24.058, α 86.8, β 86.4, γ 86.0
Y 0.452 0.881 0.053
Y 0.579 0.949 0.470
Sc 0.190 0.300 0.156
Sc 0.102 0.386 0.458
Al 0.097 0.491 0.021
Al 0.075 0.887 0.528
Al 0.560 0.427 0.531
Al 0.610 0.500 0.381
Al 0.173 0.384 0.329
Al 0.395 0.778 0.860
Al 0.130 0.754 0.656
Al 0.444 0.259 0.657
Al 0.665 0.027 0.196
Al 0.597 0.724 0.723
Al 0.689 0.511 0.245
Al 0.889 0.644 0.916
Al 0.046 0.920 0.383
Al 0.930 0.767 0.112
Al 0.987 0.277 0.586
Al 0.582 0.237 0.931
Al 0.117 0.068 0.951
Al 0.167 0.863 0.260
Hg 0.831 0.069 0.793
Hg 0.145 0.404 0.779
O 0.241 0.547 0.085
O 0.914 0.366 0.962
O 0.507 0.384 0.451
O 0.374 0.719 0.534
O 0.153 0.426 0.639
O 0.004 0.941 0.604
O 0.912 0.571 0.175
O 0.636 0.968 0.127
O 0.237 0.610 0.382
O 0.177 0.045 0.318
O 0.598 0.540 0.894
O 0.101 0.655 0.858
O 0.529 0.410 0.312
O 0.001 0.582 0.279
O 0.521 0.822 0.792
O 0.487 0.420 0.719
O 0.923 0.754 0.716
O 0.408 0.923 0.675
O 0.982 0.061 0.214
O 0.492 0.803 0.236
O 0.113 0.043 0.098
O 0.808 0.644 0.051
O 0.272 0.233 0.538
O 0.825 0.166 0.520
O 0.205 0.758 0.978
O 0.809 0.965 0.930
O 0.913 0.288 0.386
O 0.165 0.984 0.450
O 0.873 0.637 0.511
O 0.354 0.233 0.991
O 0.350 0.076 0.892
O 0.741 0.795 0.391
O 0.492 0.315 0.205
O 0.662 0.375 0.607
Y has 6 O at 2.16–2.42 Å; Sc has 5 or 7 O at 2.02–2.32 Å; Al has 4 to 6 O at 1.70–2.12 Å; Hg has 2 or 3 O at 2.16–2.58 Å; Hg–Hg contacts of 2.49 Å.

The lowest states of the two searches for YScAl8Hg2O16, in the potential:
group  atoms  Å³/atom  meV/atom
P1        28    10.94       0.0
P1        28    11.05      11.2
P1        28    11.19      15.8
P1        28    11.02      16.1
P1        28    10.76      16.9
P1        28    11.19      17.8
P1        56    11.22      18.5
P1        28    11.25      18.6
P1        56    11.02      19.2
P1        56    11.27      19.4
P1        28    11.21      20.0
P1        28    11.27      20.3

The lowest of them:
P1; a 3.064, b 9.918, c 10.124, α 85.0, β 89.8, γ 89.3
Y 0.819 0.155 0.423
Sc 0.806 0.356 0.884
Al 0.312 0.856 0.284
Al 0.327 0.095 0.738
Al 0.320 0.374 0.209
Al 0.336 0.652 0.022
Al 0.312 0.141 0.091
Al 0.811 0.574 0.329
Al 0.827 0.936 0.980
Al 0.310 0.423 0.579
Hg 0.646 0.672 0.735
Hg 0.038 0.842 0.578
O 0.814 0.120 0.009
O 0.315 0.941 0.124
O 0.833 0.748 0.001
O 0.376 0.541 0.894
O 0.808 0.451 0.664
O 0.323 0.571 0.183
O 0.814 0.762 0.305
O 0.326 0.186 0.255
O 0.311 0.553 0.439
O 0.298 0.330 0.043
O 0.829 0.065 0.655
O 0.316 0.255 0.801
O 0.328 0.960 0.872
O 0.314 0.266 0.517
O 0.819 0.392 0.294
O 0.300 0.966 0.413
Y has 7 O at 2.15–2.48 Å; Sc has 6 O at 2.04–2.34 Å; Al has 4 to 6 O at 1.73–2.15 Å; Hg has 2 O at 2.15–2.48 Å.

The lowest states of the two searches for YScAl7HgO14, in the potential:
group  atoms  Å³/atom  meV/atom
P1        48    11.31       0.0
P1        48    11.30       3.6
P1        48    11.29       3.7
P1        48    11.36       5.5
P1        48    11.33       5.7
P1        48    11.30       8.1
P1        48    11.48      13.0
P1        48    11.51      15.8
P1        48    11.39      17.8
P1        48    11.38      21.2
P1        48    11.50      21.5
P1        48    11.53      23.9

The lowest of them:
P1; a 5.859, b 8.964, c 10.843, α 76.1, β 82.3, γ 80.8
Y 0.665 0.614 0.836
Y 0.388 0.375 0.135
Sc 0.315 0.958 0.827
Sc 0.979 0.213 0.936
Al 0.754 0.366 0.693
Al 0.799 0.594 0.264
Al 0.641 0.934 0.564
Al 0.074 0.308 0.433
Al 0.471 0.631 0.534
Al 0.491 0.209 0.912
Al 0.055 0.766 0.049
Al 0.819 0.956 0.834
Al 0.239 0.393 0.704
Al 0.293 0.618 0.272
Al 0.139 0.946 0.548
Al 0.573 0.317 0.443
Al 0.969 0.652 0.525
Al 0.561 0.784 0.058
Hg 0.686 0.028 0.241
Hg 0.196 0.019 0.244
O 0.825 0.383 0.351
O 0.717 0.601 0.621
O 0.758 0.174 0.796
O 0.783 0.792 0.161
O 0.129 0.112 0.422
O 0.630 0.884 0.733
O 0.467 0.422 0.809
O 0.101 0.567 0.156
O 0.665 0.277 0.015
O 0.358 0.733 0.949
O 0.030 0.348 0.586
O 0.420 0.843 0.527
O 0.545 0.985 0.954
O 0.014 0.627 0.372
O 0.333 0.380 0.348
O 0.200 0.600 0.617
O 0.280 0.194 0.802
O 0.270 0.817 0.165
O 0.593 0.125 0.506
O 0.075 0.951 0.709
O 0.948 0.423 0.802
O 0.568 0.572 0.156
O 0.229 0.224 0.047
O 0.841 0.742 0.938
O 0.522 0.392 0.582
O 0.920 0.856 0.509
O 0.022 0.972 0.953
O 0.513 0.634 0.372
Y has 5 or 6 O at 2.14–2.40 Å; Sc has 6 O at 1.98–2.24 Å; Al has 4 to 6 O at 1.67–2.08 Å; Hg has 2 or 3 O at 2.15–2.89 Å.

The lowest states of the two searches for YScAl5HgO11, in the potential:
group  atoms  Å³/atom  meV/atom
P1        38    12.73       0.0
P1        38    12.23       2.0
P1        38    12.40       2.1
P1        38    12.57       3.4
P1        38    12.71       5.0
P1        38    12.22       6.1
P1        38    11.32       9.8
P1        38    11.54      11.7
P1        38    11.79      15.0
P1        38    11.38      15.1
Cm        38    12.85      17.6
P1        38    11.81      19.2

The lowest of them:
P1; a 6.082, b 8.709, c 9.652, α 74.8, β 78.8, γ 88.8
Y 0.337 0.274 0.771
Y 0.846 0.472 0.545
Sc 0.217 0.743 0.214
Sc 0.743 0.716 0.186
Al 0.379 0.464 0.405
Al 0.577 0.895 0.875
Al 0.260 0.361 0.133
Al 0.382 0.603 0.803
Al 0.504 0.053 0.127
Al 0.090 0.885 0.860
Al 0.732 0.348 0.202
Al 0.853 0.573 0.878
Al 0.816 0.193 0.828
Al 0.000 0.069 0.124
Hg 0.674 0.062 0.548
Hg 0.564 0.829 0.469
O 0.355 0.975 0.787
O 0.618 0.701 0.831
O 0.499 0.244 0.176
O 0.225 0.986 0.203
O 0.699 0.237 0.658
O 0.263 0.492 0.242
O 0.438 0.676 0.359
O 0.188 0.360 0.557
O 0.306 0.427 0.942
O 0.516 0.825 0.065
O 0.550 0.134 0.937
O 0.853 0.978 0.800
O 0.111 0.697 0.808
O 0.992 0.252 0.183
O 0.738 0.972 0.197
O 0.492 0.530 0.652
O 0.918 0.681 0.354
O 0.872 0.414 0.795
O 0.656 0.398 0.370
O 0.787 0.532 0.071
O 0.038 0.808 0.051
O 0.037 0.143 0.931
Y has 6 or 7 O at 2.17–2.57 Å; Sc has 6 O at 2.03–2.26 Å; Al has 4 or 5 O at 1.73–1.96 Å; Hg has 1 O at 2.10–2.14 Å; Hg–Hg contacts of 2.50 Å.

The lowest states of the two searches for YSc2Al8HgO17, in the potential:
group  atoms  Å³/atom  meV/atom
P1        58    10.64       0.0
P1        58    10.64       1.1
P1        58    10.66       1.3
P1        58    10.66       1.3
P1        58    10.61       1.4
P1        58    10.64       2.2
P1        58    11.44      56.9
P1        58    11.61      64.1
P1        58    11.82      66.7
P1        58    12.56      68.3
P1        58    11.46      68.8
P1        58    12.02      69.2

The lowest of them:
P1; a 5.551, b 5.581, c 23.013, α 86.5, β 85.9, γ 60.3
Y 0.232 0.317 0.101
Y 0.290 0.315 0.783
Sc 0.324 0.998 0.650
Sc 0.694 0.719 0.311
Sc 0.643 0.623 0.010
Sc 0.321 0.369 0.528
Al 0.977 0.024 0.544
Al 0.896 0.966 0.011
Al 0.675 0.213 0.415
Al 0.178 0.710 0.415
Al 0.179 0.215 0.416
Al 0.270 0.795 0.891
Al 0.765 0.298 0.889
Al 0.771 0.795 0.888
Al 0.522 0.624 0.157
Al 0.856 0.942 0.177
Al 0.663 0.321 0.655
Al 0.991 0.673 0.655
Al 0.675 0.713 0.434
Al 0.246 0.285 0.972
Al 0.959 0.979 0.785
Al 0.629 0.646 0.766
Hg 0.079 0.116 0.266
Hg 0.327 0.393 0.269
O 0.923 0.961 0.931
O 0.998 0.039 0.465
O 0.845 0.399 0.378
O 0.846 0.876 0.379
O 0.365 0.880 0.378
O 0.111 0.675 0.839
O 0.079 0.136 0.839
O 0.646 0.105 0.839
O 0.176 0.944 0.160
O 0.460 0.593 0.080
O 0.564 0.268 0.164
O 0.689 0.631 0.650
O 0.966 0.998 0.663
O 0.314 0.360 0.675
O 0.852 0.902 0.255
O 0.535 0.623 0.246
O 0.828 0.670 0.147
O 0.306 0.914 0.744
O 0.701 0.320 0.743
O 0.897 0.718 0.743
O 0.012 0.188 0.027
O 0.539 0.077 0.027
O 0.033 0.610 0.024
O 0.075 0.696 0.577
O 0.203 0.118 0.571
O 0.650 0.244 0.579
O 0.609 0.637 0.843
O 0.355 0.386 0.376
O 0.490 0.538 0.465
O 0.015 0.529 0.465
O 0.495 0.056 0.464
O 0.439 0.461 0.936
O 0.920 0.465 0.929
O 0.432 0.939 0.934
Y has 7 O at 2.19–2.55 Å; Sc has 5 or 6 O at 1.90–2.35 Å; Al has 4 to 6 O at 1.72–2.07 Å; Hg has 1 or 2 O at 2.13–2.46 Å.

The lowest states of the two searches for Y2ScAl8HgO17, in the potential:
group  atoms  Å³/atom  meV/atom
P1        58    13.69       0.0
P1        58    11.93       3.2
P1        58    13.74       3.5
P1        58    13.90       6.2
P1        58    13.76       7.4
P1        58    11.63       7.8
P1        58    13.00       7.9
P1        58    11.51       8.8
P1        58    11.79       9.4
P1        58    11.70       9.6
P1        58    11.89      11.0
P1        58    12.07      11.7

The lowest of them:
P1; a 7.981, b 8.151, c 12.383, α 80.8, β 87.5, γ 88.1
Y 0.458 0.757 0.202
Y 0.263 0.032 0.623
Y 0.382 0.058 0.981
Y 0.921 0.247 0.730
Sc 0.771 0.704 0.020
Sc 0.870 0.480 0.486
Al 0.852 0.458 0.208
Al 0.112 0.611 0.030
Al 0.936 0.088 0.516
Al 0.710 0.118 0.155
Al 0.973 0.258 0.006
Al 0.137 0.805 0.417
Al 0.780 0.880 0.354
Al 0.049 0.906 0.164
Al 0.134 0.824 0.822
Al 0.625 0.091 0.546
Al 0.421 0.679 0.966
Al 0.201 0.589 0.631
Al 0.494 0.740 0.484
Al 0.623 0.352 0.932
Al 0.263 0.383 0.849
Al 0.558 0.389 0.598
Hg 0.514 0.323 0.315
Hg 0.205 0.385 0.336
O 0.697 0.697 0.431
O 0.995 0.859 0.309
O 0.653 0.938 0.242
O 0.982 0.730 0.117
O 0.561 0.840 0.024
O 0.683 0.596 0.175
O 0.580 0.201 0.051
O 0.918 0.080 0.102
O 0.346 0.761 0.377
O 0.957 0.468 0.327
O 0.657 0.325 0.476
O 0.259 0.955 0.141
O 0.971 0.433 0.079
O 0.307 0.628 0.097
O 0.746 0.268 0.236
O 0.777 0.034 0.436
O 0.116 0.973 0.488
O 0.163 0.228 0.943
O 0.466 0.296 0.851
O 0.155 0.413 0.727
O 0.468 0.195 0.629
O 0.029 0.271 0.541
O 0.091 0.034 0.763
O 0.074 0.630 0.513
O 0.416 0.564 0.577
O 0.831 0.294 0.899
O 0.320 0.858 0.890
O 0.983 0.728 0.917
O 0.751 0.443 0.642
O 0.487 0.925 0.537
O 0.797 0.068 0.634
O 0.204 0.761 0.696
O 0.257 0.552 0.918
O 0.610 0.562 0.946
Y has 5 or 6 O at 2.15–2.43 Å; Sc has 5 or 6 O at 1.98–2.24 Å; Al has 4 or 5 O at 1.70–1.99 Å; Hg has 1 or 2 O at 2.07–2.34 Å.
